# HSE06 under pressure for F1-1: Ca5Mg4H14S2

Its self-consistent runs, the preliminary ones and those for corrections included. Energies and band edges depend on the cutoff and k-points, and different programs and functionals share no zero. A gap that is reported also takes in k-points off these meshes
| Program | Functional | Cutoff (eV) | Cell | Å³/atom | k-points | Energy (eV) | Band edges on its mesh (eV) | Pressure (GPa) | Largest force (eV/Å) |
| --- | --- | --- | --- | --- | --- | --- | --- | --- | --- |
| Our DFT code | r2scan+rvv10 | 500 | Ca10Mg8H28S4 | 12.192 | 36 | −37721.19126 | 4.7630 7.8561 | 0.107 | 0.0013 |
| Our DFT code | r2scan+rvv10 | 500 | Ca10Mg8H28S4 | 12.314 | 36 | −37721.17134 | 4.6760 7.7697 | −0.465 | 0.0010 |
| Our DFT code | r2scan+rvv10 | 500 | Ca10Mg8H28S4 | 12.314 | 36 | −37721.18058 | 4.6623 7.7716 | −0.352 | 0.0013 |
| Our DFT code | r2scan+rvv10 | 500 | Ca10Mg8H28S4 | 12.314 | 36 | −37721.17899 | 4.6524 7.7603 | −0.374 | 0.0008 |
| Our DFT code | r2scan+rvv10 | 500 | Ca10Mg8H28S4 | 12.192 | 36 | −37721.17845 | 4.7803 7.8610 | 0.111 | 0.0008 |
| Our DFT code | r2scan+rvv10 | 500 | Ca10Mg8H28S4 | 12.192 | 36 | −37721.17730 | 4.7622 7.8575 | 0.110 | 0.0015 |
| Our DFT code | r2scan+rvv10 | 500 | Ca10Mg8H28S4 | 12.192 | 36 | −37721.17584 | 4.7607 7.8529 | 0.123 | 0.0008 |
| Our DFT code | r2scan+rvv10 | 500 | Ca10Mg8H28S4 | 11.950 | 36 | −37721.14327 | 4.9681 8.0314 | 1.158 | 0.0006 |
| Our DFT code | r2scan+rvv10 | 500 | Ca10Mg8H28S4 | 12.438 | 36 | −37721.16230 | 4.5630 7.6785 | −0.869 | 0.0007 |
| Our DFT code | hse06 | 500 | Ca10Mg8H28S4 | 12.192 | 6 | −37657.85264 | 4.2551 8.1086 |  |  |
| Our DFT code | r2scan+rvv10 | 500 | Ca10Mg8H28S4 | 11.950 | 10 | −37721.14331 | 4.8777 8.0404 |  |  |
| Our DFT code | r2scan+rvv10 | 500 | Ca10Mg8H28S4 | 12.192 | 10 | −37721.19129 | 4.6768 7.8687 |  |  |
| Our DFT code | r2scan+rvv10 | 500 | Ca10Mg8H28S4 | 12.438 | 10 | −37721.16238 | 4.4806 7.6932 |  |  |
| Our DFT code | hse06 | 500 | Ca10Mg8H28S4 | 11.950 | 6 | −37657.75789 | 4.4506 8.2791 |  |  |
| Our DFT code | hse06 | 500 | Ca10Mg8H28S4 | 12.192 | 6 | −37657.85290 | 4.2544 8.1082 |  |  |
| Our DFT code | hse06 | 500 | Ca10Mg8H28S4 | 12.438 | 6 | −37657.87169 | 4.0622 7.9402 |  |  |
